# Powder patterns and thermal motion: NaCr3Cl8O, polymorph S29

DFT here is VASP in r²SCAN+rVV10.

The nominal charges in NaCr3Cl8O are Na +1, Cr +3, Cl -1 and O -2.

Conventional cell of polymorph S29 at 300 K, from DFT's static cell and the learned potential's expansion by zero-point and thermal motion together
| Space group | a (Å) | b | c | α (°) | β | γ |
| --- | --- | --- | --- | --- | --- | --- |
| P1 | 5.877 | 6.494 | 14.619 | 93.1 | 97.5 | 94.2 |

Its highest X-ray peaks from 2θ = 3.1° to 70°, simulated for a wavelength of 1.5406 Å and lines 0.12° wide, each given by the reflection that adds the most at its top, and how far the learned potential's own cell would shift that
| h k l | d (Å) | 2θ (°) | Peak's height (highest = 100) | Shift in 2θ (°) |
| --- | --- | --- | --- | --- |
| 0 1 −1 | 6.048 | 14.64 | 100 | −0.04 |
| 0 0 3 | 4.821 | 18.39 | 17 | 0.03 |
| 1 0 4 | 2.898 | 30.83 | 26 | 0.06 |
| 2 1 −2 | 2.543 | 35.26 | 43 | 0.05 |
| −1 2 3 | 2.513 | 35.70 | 44 | −0.06 |
| 1 −1 5 | 2.370 | 37.94 | 48 | 0.04 |

Mean square displacements in S29 at 300 K, in the learned potential (Å²)
| O | Na | Cl | Cr |
| --- | --- | --- | --- |
| 0.0131 | 0.0319 | 0.0152 | 0.0110 |

Limits and warnings
Texture, absorption, anomalous scattering and diffuse scattering are left out.
The neutron pattern is the nuclei's alone, with no magnetic lines.
For Na in S29 60% of the rms force isn't harmonic at 600 K, so that element's motion is rough from there.
No separate long-range electric term is added to the phonons, so the splitting of longitudinal from transverse optical modes is missing at Γ and rough near it.
